# Thermal expansion and heat capacity: Yb2Os3S8O24, polymorph S3

The nominal charges in Yb2Os3S8O24 are Yb +2, Os +4, S +4 and O -2.

Thermal expansion and heat capacity of polymorph S3, from harmonic phonons in the learned potential
| T (K) | Heat capacity at a fixed cell (J/(K mol of atoms)) | Vibrational entropy (J/(K mol of atoms)) |
| --- | --- | --- |
| 50 | 3.05 | 1.69 |
| 100 | 7.08 | 5.10 |
| 150 | 10.15 | 8.58 |
| 200 | 12.54 | 11.84 |
| 250 | 14.48 | 14.85 |
| 300 | 16.07 | 17.64 |
| 350 | 17.39 | 20.22 |
| 400 | 18.48 | 22.61 |
| 450 | 19.38 | 24.84 |
| 500 | 20.12 | 26.92 |
| 600 | 21.26 | 30.70 |
| 700 | 22.05 | 34.04 |
| 800 | 22.62 | 37.02 |
| 900 | 23.04 | 39.71 |
| 1000 | 23.35 | 42.16 |

Limits and warnings
Polymorph S3's thermal expansion couldn't be calculated. To first order, warming to 300 K would strain it by 0.4% in the mean and 11.4% along one direction, and that theory is used only up to 1.7% and 3%. On the 8×8×6 mesh that gives the expansion, which can miss softer modes between its points, its lowest interpolated branch reaches 0.76i THz, and so soft a branch can make the strains from warming far too large.
With the force constants interpolated between the supercell's own wave vectors, S3 has imaginary modes down to 0.78i THz, which are left out of any sum that meets them. At q = (1/2, 0, 1/2) in the conventional cell's reciprocal axes, interpolation gives 0.78i THz, and a supercell that holds that wave vector gives 0.78i THz. So the structure may distort when cold, and values that hang on the lowest modes are unsure.
The potential has no spins, so magnetic order, its heat capacity and its coupling to the lattice are left out.
For Yb in S3 67% of the rms force isn't harmonic at 600 K, so that element's motion is rough from there.
No separate long-range electric term is added to the phonons, so the splitting of longitudinal from transverse optical modes is missing at Γ and rough near it.
Values above room temperature assume that the phase survives. The electrons' heat capacity is left out.

Wall time and hardware
The relaxation and the phonons at rest, under strain and at each volume, with their tests, in the learned potential, for S3 (37 atoms in the cell): 103 s on one H100 and 20 CPU cores, both shared with up to five other calculations.
